# A search under pressure: CoSn4S2N2O12

DFT here is VASP in r²SCAN+rVV10.

S1 at 5 GPa, as DFT relaxed it:
P1; a 4.621, b 6.421, c 17.371, α 97.2, β 90.4, γ 90.3
Co 0.201 0.442 0.568
Co 0.174 0.955 0.580
Sn 0.627 0.335 0.990
Sn 0.124 0.037 0.854
Sn 0.612 0.242 0.717
Sn 0.132 0.138 0.128
Sn 0.624 0.834 0.992
Sn 0.124 0.538 0.854
Sn 0.615 0.739 0.715
Sn 0.132 0.626 0.131
S 0.881 0.696 0.597
S 0.910 0.470 0.318
S 0.747 0.167 0.517
S 0.616 0.925 0.238
N 0.368 0.602 0.484
N 0.406 0.682 0.432
N 0.124 0.081 0.351
N 0.340 0.074 0.377
O 0.338 0.366 0.077
O 0.822 0.104 0.045
O 0.420 0.066 0.941
O 0.335 0.273 0.807
O 0.401 0.465 0.667
O 0.403 0.982 0.670
O 0.425 0.169 0.528
O 0.834 0.503 0.765
O 0.614 0.403 0.322
O 0.460 0.104 0.207
O 0.823 0.603 0.046
O 0.968 0.399 0.187
O 0.422 0.568 0.941
O 0.924 0.305 0.906
O 0.918 0.805 0.905
O 0.332 0.770 0.804
O 0.849 0.341 0.479
O 0.836 0.013 0.764
O 0.849 0.966 0.483
O 0.879 0.203 0.602
O 0.955 0.693 0.318
O 0.459 0.719 0.213
O 0.305 0.862 0.075
O 0.901 0.901 0.181
Co has 3 or 5 N/O at 1.87–2.27 Å (uncounted ones from 2.26); Sn has 5 or 6 O at 2.01–2.35 Å; S has 0 to 4 O at 1.44–1.65 Å; N–N contacts of 1.10 Å; Co–S contacts of 2.18 Å.

VASP's OSZICAR for S1 at 5 GPa, and the stress from its OUTCAR, to which the script adds a correction for the finite basis (the Pulay stress):
       N       E                     dE             d eps       ncg     rms          rms(c)
DAV:   1     0.116495139768E+05    0.11650E+05   -0.65302E+04 30608   0.102E+04
DAV:   2     0.505146221381E+04   -0.65981E+04   -0.54072E+04 20576   0.232E+03
DAV:   3     0.127200523231E+04   -0.37795E+04   -0.34747E+04 25648   0.835E+02
DAV:   4    -0.503579330220E+02   -0.13224E+04   -0.12118E+04 36376   0.703E+02
DAV:   5    -0.442084667265E+03   -0.39173E+03   -0.35924E+03 37296   0.553E+02
DAV:   6    -0.584023658938E+03   -0.14194E+03   -0.13260E+03 37800   0.349E+02    0.848E+01
DAV:   7    -0.503879078662E+03    0.80145E+02   -0.55542E+02 36720   0.329E+02    0.703E+01
DAV:   8    -0.487371047063E+03    0.16508E+02   -0.13077E+02 33944   0.318E+02    0.464E+01
DAV:   9    -0.492009456053E+03   -0.46384E+01   -0.11851E+02 37096   0.139E+02    0.552E+01
DAV:  10    -0.485349608977E+03    0.66598E+01   -0.76109E+01 36144   0.124E+02    0.318E+01
DAV:  11    -0.487464376587E+03   -0.21148E+01   -0.15486E+01 37976   0.610E+01    0.205E+01
DAV:  12    -0.487291324833E+03    0.17305E+00   -0.33344E+01 36224   0.764E+01    0.309E+01
DAV:  13    -0.486297805348E+03    0.99352E+00   -0.39719E+00 37448   0.257E+01    0.211E+01
DAV:  14    -0.486326676718E+03   -0.28871E-01   -0.89603E-01 34472   0.158E+01    0.182E+01
DAV:  15    -0.485400453552E+03    0.92622E+00   -0.18550E+00 37512   0.356E+01    0.117E+01
DAV:  16    -0.485516823112E+03   -0.11637E+00   -0.45529E+00 37736   0.172E+01    0.710E+00
DAV:  17    -0.485535105488E+03   -0.18282E-01   -0.10677E-01 35944   0.271E+00    0.689E+00
DAV:  18    -0.485607540619E+03   -0.72435E-01   -0.30438E-02 36240   0.263E+00    0.671E+00
DAV:  19    -0.485704759605E+03   -0.97219E-01   -0.11170E-01 37512   0.391E+00    0.654E+00
DAV:  20    -0.486013149961E+03   -0.30839E+00   -0.50783E-01 34584   0.159E+01    0.430E+00
DAV:  21    -0.486151274229E+03   -0.13812E+00   -0.29473E-01 38016   0.105E+01    0.334E+00
DAV:  22    -0.486197910993E+03   -0.46637E-01   -0.76921E-02 37928   0.665E+00    0.291E+00
DAV:  23    -0.486210545412E+03   -0.12634E-01   -0.87229E-02 34912   0.414E+00    0.212E+00
DAV:  24    -0.486225736044E+03   -0.15191E-01   -0.38456E-02 37688   0.246E+00    0.180E+00
DAV:  25    -0.486230988956E+03   -0.52529E-02   -0.26606E-02 36360   0.315E+00    0.145E+00
DAV:  26    -0.486233421421E+03   -0.24325E-02   -0.21767E-02 36912   0.258E+00    0.118E+00
DAV:  27    -0.486242650442E+03   -0.92290E-02   -0.61693E-02 32624   0.385E+00    0.807E-01
DAV:  28    -0.486254902005E+03   -0.12252E-01   -0.88803E-02 36592   0.370E+00    0.581E-01
DAV:  29    -0.486258096990E+03   -0.31950E-02   -0.95922E-03 37752   0.875E-01    0.520E-01
DAV:  30    -0.486265154149E+03   -0.70572E-02   -0.43309E-02 32360   0.177E+00    0.553E-01
DAV:  31    -0.486271079229E+03   -0.59251E-02   -0.10291E-01 33104   0.290E+00    0.418E-01
DAV:  32    -0.486273612020E+03   -0.25328E-02   -0.15822E-02 37432   0.217E+00    0.409E-01
DAV:  33    -0.486275355606E+03   -0.17436E-02   -0.62905E-03 33984   0.954E-01    0.342E-01
DAV:  34    -0.486275570762E+03   -0.21516E-03   -0.16717E-03 31656   0.554E-01    0.239E-01
DAV:  35    -0.486276722401E+03   -0.11516E-02   -0.67826E-03 28320   0.750E-01    0.259E-01
DAV:  36    -0.486277446334E+03   -0.72393E-03   -0.39536E-03 28008   0.569E-01    0.233E-01
DAV:  37    -0.486277753317E+03   -0.30698E-03   -0.19075E-02 27904   0.166E+00    0.119E-01
DAV:  38    -0.486278213285E+03   -0.45997E-03   -0.16276E-03 31232   0.439E-01    0.848E-02
DAV:  39    -0.486278483247E+03   -0.26996E-03   -0.64167E-03 23304   0.799E-01    0.642E-02
DAV:  40    -0.486278677735E+03   -0.19449E-03   -0.14227E-03 27280   0.325E-01    0.586E-02
DAV:  41    -0.486278777539E+03   -0.99803E-04   -0.44353E-04 20184   0.168E-01    0.549E-02
DAV:  42    -0.486278890042E+03   -0.11250E-03   -0.13164E-03 18616   0.285E-01    0.536E-02
DAV:  43    -0.486278978961E+03   -0.88919E-04   -0.13154E-03 23248   0.278E-01    0.536E-02
DAV:  44    -0.486279034524E+03   -0.55563E-04   -0.12482E-03 18600   0.302E-01    0.461E-02
DAV:  45    -0.486279092350E+03   -0.57827E-04   -0.11156E-03 23896   0.224E-01    0.402E-02
DAV:  46    -0.486279158917E+03   -0.66567E-04   -0.38587E-04 16768   0.161E-01    0.337E-02
DAV:  47    -0.486279175196E+03   -0.16278E-04   -0.64048E-04 17360   0.202E-01    0.312E-02
DAV:  48    -0.486279197999E+03   -0.22803E-04   -0.12580E-04 15520   0.114E-01    0.195E-02
DAV:  49    -0.486279212273E+03   -0.14274E-04   -0.17725E-04 14424   0.117E-01    0.113E-02
DAV:  50    -0.486279223230E+03   -0.10957E-04   -0.75688E-05 13312   0.769E-02
   1 F= -.48627922E+03 E0= -.48627922E+03  d E =-.118979E-69  mag=     6.0000
  in kB      45.67177    44.51832    45.74804     0.01746     0.01544     0.06401
  external pressure =       45.31 kB  Pullay stress =        0.00 kB

S2 at 5 GPa, as DFT relaxed it:
P1; a 4.601, b 6.413, c 17.654, α 81.8, β 89.8, γ 89.8
Co 0.642 0.490 0.580
Co 0.617 0.989 0.569
Sn 0.198 0.574 0.986
Sn 0.699 0.877 0.851
Sn 0.205 0.179 0.713
Sn 0.697 0.764 0.124
Sn 0.202 0.073 0.988
Sn 0.699 0.377 0.850
Sn 0.208 0.681 0.715
Sn 0.696 0.276 0.123
S 0.943 0.223 0.596
S 0.061 0.453 0.296
S 0.069 0.752 0.518
S 0.214 0.981 0.233
N 0.459 0.213 0.484
N 0.429 0.313 0.429
N 0.515 0.928 0.367
N 0.476 0.759 0.382
O 0.481 0.540 0.074
O 0.998 0.803 0.039
O 0.408 0.843 0.938
O 0.484 0.645 0.806
O 0.420 0.455 0.670
O 0.984 0.417 0.762
O 0.964 0.577 0.483
O 0.421 0.940 0.666
O 0.926 0.643 0.314
O 0.382 0.797 0.208
O 0.998 0.303 0.039
O 0.873 0.497 0.178
O 0.409 0.341 0.938
O 0.904 0.606 0.902
O 0.909 0.107 0.900
O 0.487 0.145 0.802
O 0.973 0.954 0.480
O 0.985 0.906 0.762
O 0.391 0.743 0.529
O 0.936 0.726 0.601
O 0.908 0.260 0.324
O 0.379 0.183 0.207
O 0.515 0.040 0.072
O 0.938 0.001 0.173
Co has 3 or 5 N/O at 1.87–2.30 Å (uncounted ones from 2.27); Sn has 5 or 6 O at 2.00–2.36 Å; S has 0 to 4 O at 1.44–1.65 Å; N–N contacts of 1.10 Å; Co–S contacts of 2.19 Å.

VASP's OSZICAR for S2 at 5 GPa, and the stress from its OUTCAR, to which the script adds a correction for the finite basis (the Pulay stress):
       N       E                     dE             d eps       ncg     rms          rms(c)
DAV:   1     0.115864381136E+05    0.11586E+05   -0.65877E+04 30832   0.101E+04
DAV:   2     0.502587713491E+04   -0.65606E+04   -0.53642E+04 20632   0.231E+03
DAV:   3     0.126633699503E+04   -0.37595E+04   -0.34575E+04 25664   0.832E+02
DAV:   4    -0.508998002775E+02   -0.13172E+04   -0.12059E+04 36232   0.703E+02
DAV:   5    -0.442491514687E+03   -0.39159E+03   -0.35973E+03 37288   0.554E+02
DAV:   6    -0.584866739726E+03   -0.14238E+03   -0.13291E+03 37856   0.349E+02    0.854E+01
DAV:   7    -0.504758249722E+03    0.80108E+02   -0.55835E+02 36488   0.332E+02    0.702E+01
DAV:   8    -0.487445910469E+03    0.17312E+02   -0.13441E+02 33984   0.321E+02    0.470E+01
DAV:   9    -0.493218381003E+03   -0.57725E+01   -0.12909E+02 37184   0.144E+02    0.565E+01
DAV:  10    -0.484878927503E+03    0.83395E+01   -0.67548E+01 36144   0.126E+02    0.312E+01
DAV:  11    -0.487124408353E+03   -0.22455E+01   -0.15983E+01 37920   0.631E+01    0.196E+01
DAV:  12    -0.487454330211E+03   -0.32992E+00   -0.33803E+01 36312   0.720E+01    0.314E+01
DAV:  13    -0.486468619076E+03    0.98571E+00   -0.35583E+00 37456   0.249E+01    0.219E+01
DAV:  14    -0.486471101587E+03   -0.24825E-02   -0.12648E+00 34560   0.166E+01    0.185E+01
DAV:  15    -0.485686850333E+03    0.78425E+00   -0.15973E+00 37704   0.313E+01    0.130E+01
DAV:  16    -0.485485282773E+03    0.20157E+00   -0.45723E+00 37960   0.233E+01    0.716E+00
DAV:  17    -0.485546075954E+03   -0.60793E-01   -0.13378E-01 36168   0.312E+00    0.689E+00
DAV:  18    -0.485639409069E+03   -0.93333E-01   -0.47321E-02 36792   0.271E+00    0.682E+00
DAV:  19    -0.485801343925E+03   -0.16193E+00   -0.19501E-01 37736   0.530E+00    0.658E+00
DAV:  20    -0.486113794990E+03   -0.31245E+00   -0.39594E-01 35528   0.145E+01    0.414E+00
DAV:  21    -0.486217646707E+03   -0.10385E+00   -0.20023E-01 37992   0.809E+00    0.293E+00
DAV:  22    -0.486262433947E+03   -0.44787E-01   -0.62097E-02 37784   0.682E+00    0.230E+00
DAV:  23    -0.486274681594E+03   -0.12248E-01   -0.90315E-02 37112   0.418E+00    0.178E+00
DAV:  24    -0.486294033398E+03   -0.19352E-01   -0.39035E-02 36992   0.329E+00    0.149E+00
DAV:  25    -0.486295984462E+03   -0.19511E-02   -0.21366E-02 34736   0.301E+00    0.113E+00
DAV:  26    -0.486296376094E+03   -0.39163E-03   -0.27098E-02 35328   0.327E+00    0.767E-01
DAV:  27    -0.486299577624E+03   -0.32015E-02   -0.25595E-02 35616   0.254E+00    0.508E-01
DAV:  28    -0.486306681321E+03   -0.71037E-02   -0.63595E-02 33024   0.326E+00    0.446E-01
DAV:  29    -0.486312523953E+03   -0.58426E-02   -0.37340E-02 36168   0.222E+00    0.499E-01
DAV:  30    -0.486317707862E+03   -0.51839E-02   -0.78016E-02 34432   0.248E+00    0.373E-01
DAV:  31    -0.486319877488E+03   -0.21696E-02   -0.30782E-02 36856   0.177E+00    0.258E-01
DAV:  32    -0.486320496764E+03   -0.61928E-03   -0.50340E-03 37424   0.121E+00    0.154E-01
DAV:  33    -0.486320926478E+03   -0.42971E-03   -0.18500E-03 33768   0.750E-01    0.149E-01
DAV:  34    -0.486321567414E+03   -0.64094E-03   -0.43321E-03 24392   0.561E-01    0.137E-01
DAV:  35    -0.486321827429E+03   -0.26001E-03   -0.85433E-04 20192   0.385E-01    0.147E-01
DAV:  36    -0.486322404860E+03   -0.57743E-03   -0.11851E-02 27368   0.984E-01    0.105E-01
DAV:  37    -0.486322709257E+03   -0.30440E-03   -0.24559E-03 26272   0.406E-01    0.795E-02
DAV:  38    -0.486322889156E+03   -0.17990E-03   -0.17152E-03 23200   0.488E-01    0.633E-02
DAV:  39    -0.486323043532E+03   -0.15438E-03   -0.18743E-03 22680   0.317E-01    0.490E-02
DAV:  40    -0.486323130116E+03   -0.86584E-04   -0.55049E-04 19248   0.234E-01    0.411E-02
DAV:  41    -0.486323200633E+03   -0.70517E-04   -0.10195E-03 20016   0.256E-01    0.357E-02
DAV:  42    -0.486323271399E+03   -0.70767E-04   -0.95537E-04 21792   0.233E-01    0.271E-02
DAV:  43    -0.486323306315E+03   -0.34916E-04   -0.54031E-04 16896   0.212E-01    0.250E-02
DAV:  44    -0.486323344355E+03   -0.38040E-04   -0.89029E-04 19208   0.210E-01    0.222E-02
DAV:  45    -0.486323368506E+03   -0.24151E-04   -0.11534E-04 17192   0.889E-02    0.165E-02
DAV:  46    -0.486323374426E+03   -0.59200E-05   -0.55212E-05 14520   0.583E-02
   1 F= -.48632337E+03 E0= -.48632337E+03  d E =-.143221E-44  mag=     5.9994
  in kB      44.42786    43.65212    44.54063    -0.06390     0.00079     0.01434
  external pressure =       44.21 kB  Pullay stress =        0.00 kB

S26 at 5 GPa, as DFT relaxed it:
P1; a 4.600, b 6.412, c 17.661, α 98.5, β 90.0, γ 90.2
Co 0.205 0.904 0.571
Co 0.183 0.413 0.582
Sn 0.622 0.823 0.989
Sn 0.121 0.018 0.854
Sn 0.617 0.210 0.716
Sn 0.123 0.635 0.127
Sn 0.619 0.324 0.990
Sn 0.122 0.518 0.853
Sn 0.614 0.714 0.718
Sn 0.123 0.123 0.126
S 0.880 0.161 0.599
S 0.764 0.953 0.298
S 0.755 0.626 0.521
S 0.604 0.421 0.236
N 0.366 0.061 0.487
N 0.404 0.110 0.431
N 0.347 0.651 0.386
N 0.302 0.482 0.370
O 0.340 0.859 0.077
O 0.822 0.595 0.042
O 0.334 0.247 0.805
O 0.837 0.977 0.765
O 0.402 0.933 0.668
O 0.917 0.788 0.904
O 0.432 0.627 0.532
O 0.402 0.451 0.673
O 0.898 0.764 0.317
O 0.438 0.604 0.210
O 0.822 0.095 0.041
O 0.943 0.902 0.180
O 0.412 0.552 0.941
O 0.912 0.288 0.903
O 0.412 0.054 0.942
O 0.338 0.751 0.808
O 0.854 0.801 0.484
O 0.838 0.487 0.765
O 0.858 0.424 0.484
O 0.887 0.664 0.604
O 0.922 0.146 0.322
O 0.439 0.218 0.210
O 0.305 0.359 0.075
O 0.881 0.399 0.176
Co has 3 or 5 N/O at 1.87–2.26 Å (uncounted ones from 2.29); Sn has 5 or 6 O at 2.00–2.36 Å; S has 0 to 4 O at 1.44–1.65 Å; N–N contacts of 1.10 Å; Co–S contacts of 2.18 Å.

VASP's OSZICAR for S26 at 5 GPa, and the stress from its OUTCAR, to which the script adds a correction for the finite basis (the Pulay stress):
       N       E                     dE             d eps       ncg     rms          rms(c)
DAV:   1     0.116227905477E+05    0.11623E+05   -0.65998E+04 30776   0.101E+04
DAV:   2     0.503413877797E+04   -0.65887E+04   -0.53952E+04 20616   0.231E+03
DAV:   3     0.126639851175E+04   -0.37677E+04   -0.34645E+04 25576   0.833E+02
DAV:   4    -0.519656887341E+02   -0.13184E+04   -0.12072E+04 36320   0.703E+02
DAV:   5    -0.442891629101E+03   -0.39093E+03   -0.35894E+03 37320   0.554E+02
DAV:   6    -0.585299152492E+03   -0.14241E+03   -0.13311E+03 37864   0.349E+02    0.850E+01
DAV:   7    -0.503943065463E+03    0.81356E+02   -0.55465E+02 36632   0.330E+02    0.701E+01
DAV:   8    -0.487488294030E+03    0.16455E+02   -0.13126E+02 33976   0.319E+02    0.469E+01
DAV:   9    -0.492999898395E+03   -0.55116E+01   -0.12565E+02 37048   0.143E+02    0.562E+01
DAV:  10    -0.484977035029E+03    0.80229E+01   -0.68633E+01 36144   0.127E+02    0.311E+01
DAV:  11    -0.487143060639E+03   -0.21660E+01   -0.15381E+01 37952   0.613E+01    0.199E+01
DAV:  12    -0.487439685551E+03   -0.29662E+00   -0.33665E+01 36320   0.726E+01    0.313E+01
DAV:  13    -0.486268194768E+03    0.11715E+01   -0.41714E+00 37480   0.281E+01    0.207E+01
DAV:  14    -0.486298321258E+03   -0.30126E-01   -0.10401E+00 34592   0.166E+01    0.176E+01
DAV:  15    -0.485418381589E+03    0.87994E+00   -0.18813E+00 37464   0.351E+01    0.993E+00
DAV:  16    -0.485659334763E+03   -0.24095E+00   -0.33331E+00 37624   0.130E+01    0.647E+00
DAV:  17    -0.485543880813E+03    0.11545E+00   -0.10102E-01 36408   0.413E+00    0.678E+00
DAV:  18    -0.485578748604E+03   -0.34868E-01   -0.17769E-02 37256   0.195E+00    0.660E+00
DAV:  19    -0.485910145786E+03   -0.33140E+00   -0.29599E-01 37648   0.109E+01    0.530E+00
DAV:  20    -0.486191022481E+03   -0.28088E+00   -0.49025E-01 37800   0.143E+01    0.330E+00
DAV:  21    -0.486298462028E+03   -0.10744E+00   -0.18372E-01 38016   0.900E+00    0.245E+00
DAV:  22    -0.486278526948E+03    0.19935E-01   -0.86147E-02 37968   0.665E+00    0.148E+00
DAV:  23    -0.486266971410E+03    0.11556E-01   -0.59355E-02 37400   0.694E+00    0.681E-01
DAV:  24    -0.486268708060E+03   -0.17367E-02   -0.27736E-02 37936   0.294E+00    0.522E-01
DAV:  25    -0.486269279481E+03   -0.57142E-03   -0.14986E-02 35544   0.194E+00    0.623E-01
DAV:  26    -0.486272796508E+03   -0.35170E-02   -0.80526E-03 36272   0.113E+00    0.552E-01
DAV:  27    -0.486278093269E+03   -0.52968E-02   -0.53845E-02 37088   0.282E+00    0.557E-01
DAV:  28    -0.486280061371E+03   -0.19681E-02   -0.41724E-02 35576   0.239E+00    0.533E-01
DAV:  29    -0.486283535174E+03   -0.34738E-02   -0.12691E-02 35272   0.151E+00    0.368E-01
DAV:  30    -0.486286077466E+03   -0.25423E-02   -0.87179E-03 34064   0.202E+00    0.167E-01
DAV:  31    -0.486286792567E+03   -0.71510E-03   -0.60248E-03 31528   0.879E-01    0.128E-01
DAV:  32    -0.486287139195E+03   -0.34663E-03   -0.14140E-03 35064   0.413E-01    0.110E-01
DAV:  33    -0.486287356739E+03   -0.21754E-03   -0.33546E-03 21728   0.671E-01    0.922E-02
DAV:  34    -0.486287448565E+03   -0.91826E-04   -0.54495E-04 25824   0.419E-01    0.625E-02
DAV:  35    -0.486287493870E+03   -0.45304E-04   -0.20480E-04 23760   0.200E-01    0.416E-02
DAV:  36    -0.486287546992E+03   -0.53122E-04   -0.49525E-04 17840   0.241E-01    0.413E-02
DAV:  37    -0.486287590329E+03   -0.43337E-04   -0.58566E-04 18952   0.242E-01    0.259E-02
DAV:  38    -0.486287617982E+03   -0.27653E-04   -0.43111E-04 20616   0.180E-01    0.194E-02
DAV:  39    -0.486287626596E+03   -0.86137E-05   -0.45373E-05 15576   0.123E-01
   1 F= -.48628763E+03 E0= -.48628763E+03  d E =-.174394E-38  mag=     6.0003
  in kB      45.34518    44.79147    45.58574    -0.00711    -0.06327     0.01331
  external pressure =       45.24 kB  Pullay stress =        0.00 kB

SnO2 at 5 GPa, as DFT relaxed it:
P42/mnm; a 4.704, b 4.704, c 3.187, α 90.0, β 90.0, γ 90.0
Sn 2a 0.500 0.500 0.500
O 4f 0.195 0.805 0.500
Sn has 6 O at 2.03–2.05 Å.

VASP's OSZICAR for SnO2 at 5 GPa, and the stress from its OUTCAR, to which the script adds a correction for the finite basis (the Pulay stress):
       N       E                     dE             d eps       ncg     rms          rms(c)
DAV:   1    -0.833150438380E+02   -0.83315E+02   -0.18291E+00  4016   0.264E+01    0.233E+00
DAV:   2    -0.833135452844E+02    0.14986E-02   -0.91303E-02  3632   0.935E+00    0.179E+00
DAV:   3    -0.833152912481E+02   -0.17460E-02   -0.10522E-02  3760   0.120E+00    0.606E-01
DAV:   4    -0.833155344985E+02   -0.24325E-03   -0.63931E-04  3808   0.806E-01    0.605E-02
DAV:   5    -0.833155628447E+02   -0.28346E-04   -0.11871E-04  3904   0.157E-01    0.180E-02
DAV:   6    -0.833155599609E+02    0.28838E-05   -0.34374E-06  3152   0.982E-02    0.557E-03
DAV:   7    -0.833155598322E+02    0.12876E-06   -0.97261E-07  2240   0.153E-02
   1 F= -.83315560E+02 E0= -.83315560E+02  d E =-.227702E-31
  in kB      47.33918    47.33918    47.30895     0.00000     0.00000     0.00000
  external pressure =       47.33 kB  Pullay stress =        0.00 kB

CoSO4 at 5 GPa, as DFT relaxed it:
Cmcm; a 5.166, b 7.631, c 6.278, α 90.0, β 90.0, γ 90.0
Co 4a 0.000 0.000 0.500
S 4c 0.500 0.859 0.250
O 8g 0.265 0.026 0.750
O 8f 0.500 0.243 0.946
Co has 6 O at 1.99–2.09 Å; S has 4 O at 1.46–1.49 Å.

VASP's OSZICAR for CoSO4 at 5 GPa, and the stress from its OUTCAR, to which the script adds a correction for the finite basis (the Pulay stress):
       N       E                     dE             d eps       ncg     rms          rms(c)
DAV:   1     0.151903552892E+04    0.15190E+04   -0.55270E+04 19848   0.339E+03
DAV:   2     0.565015873726E+02   -0.14625E+04   -0.13675E+04 18656   0.129E+03
DAV:   3    -0.141381770273E+03   -0.19788E+03   -0.19444E+03 19960   0.486E+02
DAV:   4    -0.152275814052E+03   -0.10894E+02   -0.10590E+02 19880   0.979E+01
DAV:   5    -0.153039627404E+03   -0.76381E+00   -0.70353E+00 19096   0.232E+01
DAV:   6    -0.153186074575E+03   -0.14645E+00   -0.13848E+00 19816   0.842E+00    0.331E+01
DAV:   7    -0.107614213971E+03    0.45572E+02   -0.94984E+01 17488   0.198E+02    0.159E+01
DAV:   8    -0.106844316105E+03    0.76990E+00   -0.81377E+00 18496   0.351E+01    0.107E+01
DAV:   9    -0.106655928654E+03    0.18839E+00   -0.41199E+00 19424   0.319E+01    0.561E+00
DAV:  10    -0.106861712411E+03   -0.20578E+00   -0.48126E-01 18440   0.104E+01    0.318E+00
DAV:  11    -0.106940063146E+03   -0.78351E-01   -0.21777E-01 19096   0.933E+00    0.116E+00
DAV:  12    -0.106947806991E+03   -0.77438E-02   -0.28724E-02 18520   0.468E+00    0.430E-01
DAV:  13    -0.106947853077E+03   -0.46086E-04   -0.61965E-03 19576   0.164E+00    0.203E-01
DAV:  14    -0.106948674756E+03   -0.82168E-03   -0.17013E-03 18696   0.137E+00    0.103E-01
DAV:  15    -0.106948667299E+03    0.74572E-05   -0.22438E-04 18792   0.395E-01    0.535E-02
DAV:  16    -0.106948676042E+03   -0.87428E-05   -0.54002E-05 14584   0.229E-01    0.191E-02
DAV:  17    -0.106948671921E+03    0.41205E-05   -0.13638E-05  9432   0.145E-01    0.805E-03
DAV:  18    -0.106948671885E+03    0.36009E-07   -0.54581E-06  8928   0.539E-02
   1 F= -.10694867E+03 E0= -.10694867E+03  d E =-.358481E-86  mag=     6.0000
  in kB      38.36081    38.27852    38.36325     0.00000    -0.00000     0.00000
  external pressure =       38.33 kB  Pullay stress =        0.00 kB

N at 5 GPa, as DFT relaxed it:
R-3c; a 8.157, b 8.157, c 11.337, α 90.0, β 90.0, γ 120.0
N 36f 0.458 0.393 0.114
N 12c 0.333 0.667 0.618
N–N contacts of 1.09–1.10 Å.

VASP's OSZICAR for N at 5 GPa, and the stress from its OUTCAR, to which the script adds a correction for the finite basis (the Pulay stress):
       N       E                     dE             d eps       ncg     rms          rms(c)
DAV:   1    -0.143407114731E+03   -0.14341E+03   -0.27721E+00  4738   0.215E+01    0.129E+00
DAV:   2    -0.143397621655E+03    0.94931E-02   -0.83295E-02  5088   0.189E+00    0.692E-01
DAV:   3    -0.143396209397E+03    0.14123E-02   -0.15541E-02  6016   0.915E-01    0.142E-01
DAV:   4    -0.143396257377E+03   -0.47980E-04   -0.38536E-04  5808   0.154E-01    0.530E-02
DAV:   5    -0.143396264119E+03   -0.67420E-05   -0.54620E-05  5136   0.417E-02    0.686E-03
DAV:   6    -0.143396263790E+03    0.32945E-06   -0.19122E-06  2432   0.150E-02
   1 F= -.14339626E+03 E0= -.14339626E+03  d E =-.400278E-10
  in kB      45.71866    45.71866    46.09298    -0.00000    -0.00000     0.00000
  external pressure =       45.84 kB  Pullay stress =        0.00 kB

S at 5 GPa, as DFT relaxed it:
Fddd (origin choice 1); a 9.490, b 11.848, c 23.211, α 90.0, β 90.0, γ 90.0
S 32h 0.229 0.166 0.820
S 32h 0.068 0.138 0.877
S 32h 0.159 0.082 0.951
S 32h 0.155 0.710 0.510
S has 2 neighbours at 2.03–2.05 Å.

VASP's OSZICAR for S at 5 GPa, and the stress from its OUTCAR, to which the script adds a correction for the finite basis (the Pulay stress):
       N       E                     dE             d eps       ncg     rms          rms(c)
DAV:   1    -0.248665980833E+03   -0.24867E+03   -0.58788E+00  6690   0.746E+00    0.435E+00
DAV:   2    -0.248655406319E+03    0.10575E-01   -0.14280E-01  7688   0.115E+00    0.287E+00
DAV:   3    -0.248657408073E+03   -0.20018E-02   -0.60527E-02  7330   0.618E-01    0.249E-01
DAV:   4    -0.248656473517E+03    0.93456E-03   -0.11285E-02  6904   0.262E-01    0.161E-01
DAV:   5    -0.248656488826E+03   -0.15309E-04   -0.83954E-04  8266   0.682E-02    0.989E-02
DAV:   6    -0.248656492994E+03   -0.41687E-05   -0.73618E-05  7360   0.255E-02
   1 F= -.24865649E+03 E0= -.24865649E+03  d E =-.160812E-10
  in kB      49.90517    50.23023    49.01154     0.00000     0.00000    -0.00000
  external pressure =       49.72 kB  Pullay stress =        0.00 kB
